# Excerpts of the DFT runs: Be2VBr8

Calculated with VASP (r²SCAN+rVV10).

The nominal charges in Be2VBr8 are Be +2, V +4 and Br -1.

VASP, the last line of OSZICAR for every state that had DFT:
polymorph S1, state S1, 22 atoms: 1 F= -.28112190E+03 E0= -.28112190E+03  d E =-.151264E-16  mag=     2.0000
    E0 / atoms = -281.12190 / 22 = -12.77827 eV
polymorph S2, state S2, 44 atoms: 1 F= -.56222626E+03 E0= -.56222626E+03  d E =-.363528E-16  mag=     4.0000
    E0 / atoms = -562.22626 / 44 = -12.77787 eV
polymorph S69, state S69, 11 atoms: 1 F= -.14055501E+03 E0= -.14055501E+03  d E =-.364447E-17  mag=     1.0000
    E0 / atoms = -140.55501 / 11 = -12.77773 eV
polymorph S3, state S3, 44 atoms: 1 F= -.56221749E+03 E0= -.56221749E+03  d E =-.940431E-17  mag=     4.0000
    E0 / atoms = -562.21749 / 44 = -12.77767 eV
polymorph S5, state S5, 22 atoms: 1 F= -.28110711E+03 E0= -.28110711E+03  d E =-.648554E-15  mag=     2.0000
    E0 / atoms = -281.10711 / 22 = -12.77760 eV
polymorph S7, state S7, 44 atoms: 1 F= -.56220967E+03 E0= -.56220967E+03  d E =-.765364E-13  mag=     4.0000
    E0 / atoms = -562.20967 / 44 = -12.77749 eV
polymorph S4, state S4, 22 atoms: 1 F= -.28110307E+03 E0= -.28110307E+03  d E =-.238258E-15  mag=     2.0000
    E0 / atoms = -281.10307 / 22 = -12.77741 eV
polymorph S6, state S6, 44 atoms: 1 F= -.56220566E+03 E0= -.56220566E+03  d E =-.152883E-11  mag=     4.0000
    E0 / atoms = -562.20566 / 44 = -12.77740 eV
polymorph S8, state S8, 22 atoms: 1 F= -.28110275E+03 E0= -.28110275E+03  d E =-.309079E-26  mag=     2.0000
    E0 / atoms = -281.10275 / 22 = -12.77740 eV
polymorph S58, state S58, 33 atoms: 1 F= -.42165252E+03 E0= -.42165082E+03  d E =-.341607E-02  mag=     3.0000
    E0 / atoms = -421.65082 / 33 = -12.77730 eV
polymorph S63, state S63, 44 atoms: 1 F= -.56219729E+03 E0= -.56219445E+03  d E =-.568667E-02  mag=     4.0000
    E0 / atoms = -562.19445 / 44 = -12.77715 eV
polymorph S65, state S65, 22 atoms: 1 F= -.28108543E+03 E0= -.28108312E+03  d E =-.461247E-02  mag=     2.0000
    E0 / atoms = -281.08312 / 22 = -12.77651 eV
polymorph S57, state S57, 22 atoms: 1 F= -.28106778E+03 E0= -.28106778E+03  d E =-.418702E-11  mag=     2.0000
    E0 / atoms = -281.06778 / 22 = -12.77581 eV
polymorph S75, state S75, 22 atoms: 1 F= -.28102725E+03 E0= -.28102725E+03  d E =-.662005E-28  mag=     2.0000
    E0 / atoms = -281.02725 / 22 = -12.77397 eV
polymorph S154, state S154, 22 atoms: 1 F= -.28098560E+03 E0= -.28097745E+03  d E =-.162968E-01  mag=     2.0000
    E0 / atoms = -280.97745 / 22 = -12.77170 eV
polymorph S62, state S62, 22 atoms: 1 F= -.28099882E+03 E0= -.28096774E+03  d E =-.621609E-01  mag=     2.0000
    E0 / atoms = -280.96774 / 22 = -12.77126 eV
polymorph S38, state S38, 22 atoms: 1 F= -.28047090E+03 E0= -.28047090E+03  d E =-.554828E-21  mag=     4.0000
    E0 / atoms = -280.47090 / 22 = -12.74868 eV
The same for the competing phases that are in no reaction up to 1200 K:
Br3V (a lone molecule), 4 atoms: 1 F= -.57386800E+02 E0= -.57386800E+02  d E =-.514195E-15  mag=     2.0000
    E0 / atoms = -57.38680 / 4 = -14.34670 eV

VASP's OSZICAR for state S69:
       N       E                     dE             d eps       ncg     rms          rms(c)
DAV:   1     0.643295817600E+03    0.64330E+03   -0.33019E+04  7284   0.136E+03
DAV:   2    -0.688825614105E+02   -0.71218E+03   -0.67535E+03 11339   0.478E+02
DAV:   3    -0.161330778100E+03   -0.92448E+02   -0.91453E+02 10784   0.161E+02
DAV:   4    -0.164450592387E+03   -0.31198E+01   -0.30801E+01  9814   0.299E+01
DAV:   5    -0.164692829600E+03   -0.24224E+00   -0.24178E+00 11090   0.889E+00
DAV:   6    -0.164695708729E+03   -0.28791E-02   -0.28533E-02  9573   0.711E-01    0.170E+01
DAV:   7    -0.140355409284E+03    0.24340E+02   -0.15127E+01 11992   0.522E+01    0.803E+00
DAV:   8    -0.140463087501E+03   -0.10768E+00   -0.22767E+00 11920   0.219E+01    0.702E+00
DAV:   9    -0.140721629362E+03   -0.25854E+00   -0.10352E+00 11440   0.274E+01    0.648E+00
DAV:  10    -0.140483548711E+03    0.23808E+00   -0.52559E-01 11912   0.116E+01    0.278E+00
DAV:  11    -0.140555667500E+03   -0.72119E-01   -0.34365E-01 12466   0.946E+00    0.205E+00
DAV:  12    -0.140541208271E+03    0.14459E-01   -0.10867E-01 12102   0.724E+00    0.788E-01
DAV:  13    -0.140551523390E+03   -0.10315E-01   -0.24256E-02 11359   0.220E+00    0.798E-01
DAV:  14    -0.140551111662E+03    0.41173E-03   -0.24956E-02 12223   0.206E+00    0.612E-01
DAV:  15    -0.140550149932E+03    0.96173E-03   -0.20417E-03 10105   0.295E-01    0.606E-01
DAV:  16    -0.140550263266E+03   -0.11333E-03   -0.40465E-05 10242   0.406E-02    0.607E-01
DAV:  17    -0.140546991605E+03    0.32717E-02   -0.50346E-02 11048   0.279E+00    0.830E-01
DAV:  18    -0.140491893434E+03    0.55098E-01   -0.61072E-01 11044   0.529E+00    0.144E+00
DAV:  19    -0.140533570279E+03   -0.41677E-01   -0.32106E-01 11038   0.474E+00    0.997E-01
DAV:  20    -0.140532979851E+03    0.59043E-03   -0.14064E-02 10414   0.949E-01    0.816E-01
DAV:  21    -0.140531472431E+03    0.15074E-02   -0.43588E-03 11399   0.423E-01    0.810E-01
DAV:  22    -0.140542121934E+03   -0.10650E-01   -0.10400E-01 11357   0.212E+00    0.819E-01
DAV:  23    -0.140510876248E+03    0.31246E-01   -0.79067E-01 11391   0.695E+00    0.131E+00
DAV:  24    -0.140535009610E+03   -0.24133E-01   -0.49742E-01 11357   0.649E+00    0.426E-01
DAV:  25    -0.140544529191E+03   -0.95196E-02   -0.24007E-02 10368   0.132E+00    0.493E-01
DAV:  26    -0.140552319723E+03   -0.77905E-02   -0.99993E-02 11374   0.231E+00    0.219E-01
DAV:  27    -0.140554099332E+03   -0.17796E-02   -0.11055E-02 11561   0.744E-01    0.129E-01
DAV:  28    -0.140554162892E+03   -0.63561E-04   -0.49441E-04 10664   0.240E-01    0.136E-01
DAV:  29    -0.140554662411E+03   -0.49952E-03   -0.40397E-03 11151   0.478E-01    0.827E-02
DAV:  30    -0.140554599311E+03    0.63100E-04   -0.28406E-04 11064   0.222E-01    0.118E-01
DAV:  31    -0.140554858986E+03   -0.25967E-03   -0.17725E-03 11399   0.315E-01    0.726E-02
DAV:  32    -0.140554963760E+03   -0.10477E-03   -0.18535E-03 11727   0.311E-01    0.361E-02
DAV:  33    -0.140554982923E+03   -0.19163E-04   -0.12142E-03 11396   0.251E-01    0.117E-02
DAV:  34    -0.140555006406E+03   -0.23483E-04   -0.34170E-05  9932   0.472E-02    0.876E-03
DAV:  35    -0.140555008518E+03   -0.21122E-05   -0.23783E-05  6179   0.387E-02
   1 F= -.14055501E+03 E0= -.14055501E+03  d E =-.364447E-17  mag=     1.0000

VASP's OUTCAR for state S69, positions and forces, with the atoms in the order Be Be V Br Br Br Br Br Br Br Br:
 POSITION                                       TOTAL-FORCE (eV/Angst)
 -----------------------------------------------------------------------------------
     -3.41512     -0.05229     -4.90130        -0.000000     -0.000160      0.000000
     -3.41512      2.71827     -4.90130        -0.000000     -0.000110      0.000000
      0.00000     -2.70539      0.00000        -0.000000     -0.000216     -0.000000
     -4.17314     -1.22599     -0.56061        -0.001967      0.002163      0.000312
     -0.49796     -1.41961     -1.82107        -0.000189     -0.002066      0.001925
     -2.65709     -1.22599     -9.24200         0.001967      0.002163     -0.000312
     -6.33227      4.12301     -7.98154         0.000189     -0.002066     -0.001925
     -2.86757      1.33268     -3.29358         0.002350      0.000054      0.004913
     -5.02612     -1.43916     -4.35960        -0.006309      0.000091      0.002898
     -3.96266      1.33268     -6.50903        -0.002350      0.000054     -0.004913
     -1.80411     -1.43916     -5.44301         0.006309      0.000091     -0.002898
 -----------------------------------------------------------------------------------
    total drift:                               -0.000016      0.000221     -0.000023
